# Searches of neighbouring compositions: Mn3VSb3O13

DFT here is VASP in r²SCAN+rVV10. “The potential” is a learned interatomic potential.

Mn2VSb3O12, as DFT relaxed it:
P21; a 9.202, b 4.612, c 10.387, α 90.0, β 115.8, γ 90.0
Mn 2a 0.256 0.499 0.745
Mn 2a 0.260 0.004 0.259
V 2a 0.426 0.998 0.584
Sb 2a 0.092 0.506 0.420
Sb 2a 0.084 0.997 0.918
Sb 2a 0.582 0.004 0.912
O 2a 0.063 0.803 0.079
O 2a 0.556 0.727 0.572
O 2a 0.596 0.205 0.748
O 2a 0.101 0.306 0.249
O 2a 0.405 0.821 0.748
O 2a 0.236 0.692 0.923
O 2a 0.270 0.303 0.574
O 2a 0.263 0.193 0.083
O 2a 0.238 0.818 0.418
O 2a 0.565 0.803 0.074
O 2a 0.062 0.703 0.577
O 2a 0.096 0.186 0.750
Mn has 6 O at 1.94–2.17 Å; V has 6 O at 1.77–2.01 Å; Sb has 6 O at 1.96–2.04 Å.

The relaxation of Mn2VSb3O12 on the coarser k-mesh, printed by the script:
step   energy/eV  volume/Å³  force/(eV/Å)  pressure/GPa  cycles
   1  -455.68283    394.685         0.761         2.965      26
   2  -455.87528    397.112         0.241         0.391      15
   3  -455.89536    397.327        0.0958        -0.108      16
   4  -455.90003    397.016        0.0429        -0.132      15
   5  -455.90095    396.765        0.0297        -0.035      16

VASP's OSZICAR for Mn2VSb3O12, on the final 5×3×3 k-mesh:
       N       E                     dE             d eps       ncg     rms          rms(c)
DAV:   1     0.121918248080E+05    0.12192E+05   -0.67221E+04 21208   0.146E+04
DAV:   2     0.525197069787E+04   -0.69399E+04   -0.58800E+04 16404   0.265E+03
DAV:   3     0.122855588762E+04   -0.40234E+04   -0.37617E+04 18624   0.103E+03
DAV:   4    -0.374093652519E+01   -0.12323E+04   -0.11221E+04 23456   0.777E+02
DAV:   5    -0.397433616007E+03   -0.39369E+03   -0.35454E+03 24040   0.599E+02
DAV:   6    -0.537469146082E+03   -0.14004E+03   -0.13089E+03 24056   0.364E+02    0.808E+01
DAV:   7    -0.444575122860E+03    0.92894E+02   -0.53772E+02 24248   0.234E+02    0.511E+01
DAV:   8    -0.447704392776E+03   -0.31293E+01   -0.19402E+02 24480   0.165E+02    0.389E+01
DAV:   9    -0.452104029252E+03   -0.43996E+01   -0.88914E+01 24480   0.937E+01    0.311E+01
DAV:  10    -0.454185427971E+03   -0.20814E+01   -0.35290E+01 24480   0.740E+01    0.200E+01
DAV:  11    -0.454636828940E+03   -0.45140E+00   -0.13358E+01 20672   0.742E+01    0.104E+01
DAV:  12    -0.455802371317E+03   -0.11655E+01   -0.10411E+01 24480   0.259E+01    0.932E+00
DAV:  13    -0.456086465093E+03   -0.28409E+00   -0.27463E+00 24448   0.202E+01    0.754E+00
DAV:  14    -0.455950137815E+03    0.13633E+00   -0.10270E+00 24460   0.115E+01    0.437E+00
DAV:  15    -0.455858044593E+03    0.92093E-01   -0.52342E-01 22048   0.108E+01    0.194E+00
DAV:  16    -0.455880840209E+03   -0.22796E-01   -0.36987E-01 24456   0.474E+00    0.734E-01
DAV:  17    -0.455885606726E+03   -0.47665E-02   -0.84238E-02 23832   0.385E+00    0.669E-01
DAV:  18    -0.455887802824E+03   -0.21961E-02   -0.40065E-02 24480   0.201E+00    0.258E-01
DAV:  19    -0.455889032600E+03   -0.12298E-02   -0.12978E-02 24432   0.109E+00    0.179E-01
DAV:  20    -0.455889455929E+03   -0.42333E-03   -0.53956E-03 24440   0.660E-01    0.758E-02
DAV:  21    -0.455889707368E+03   -0.25144E-03   -0.20493E-03 21496   0.465E-01    0.838E-02
DAV:  22    -0.455889739068E+03   -0.31700E-04   -0.98318E-04 18296   0.293E-01    0.438E-02
DAV:  23    -0.455889787803E+03   -0.48735E-04   -0.46276E-04 18624   0.185E-01    0.115E-02
DAV:  24    -0.455889800995E+03   -0.13192E-04   -0.16682E-04 14504   0.113E-01    0.128E-02
DAV:  25    -0.455889807277E+03   -0.62824E-05   -0.69052E-05 12840   0.869E-02
   1 F= -.45588981E+03 E0= -.45588975E+03  d E =-.111805E-03  mag=    20.0001

Mn4VSb3O14, as DFT relaxed it:
P1; a 5.844, b 6.933, c 7.361, α 64.9, β 70.4, γ 77.0
Mn 0.220 0.365 0.914
Mn 0.774 0.631 0.093
Mn 0.703 0.108 0.762
Mn 0.291 0.903 0.249
V 0.696 0.094 0.240
Sb 0.319 0.905 0.745
Sb 0.233 0.368 0.408
Sb 0.777 0.633 0.583
O 0.859 0.315 0.095
O 0.128 0.669 0.916
O 0.925 0.906 0.377
O 0.065 0.100 0.615
O 0.521 0.172 0.510
O 0.475 0.817 0.494
O 0.707 0.961 0.078
O 0.296 0.049 0.929
O 0.354 0.226 0.203
O 0.656 0.773 0.793
O 0.417 0.609 0.237
O 0.580 0.401 0.762
O 0.909 0.511 0.358
O 0.095 0.485 0.639
Mn has 6 O at 2.00–2.37 Å; V has 5 O at 1.73–2.14 Å, not counting any longer bonds; Sb has 6 O at 1.91–2.17 Å.

The relaxation of Mn4VSb3O14 on the coarser k-mesh, printed by the script:
step   energy/eV  volume/Å³  force/(eV/Å)  pressure/GPa  cycles
   1  -278.92922    255.421        0.8957          1.65      24
   2  -279.07382    254.559        0.6194         0.207      16
   3  -279.09757    253.606        0.3174         0.013      15
   4  -279.10427    253.368        0.1122        -0.047      15
   5  -279.10616    253.254        0.0368        -0.019      15

VASP's OSZICAR for Mn4VSb3O14, on the final 4×4×4 k-mesh:
       N       E                     dE             d eps       ncg     rms          rms(c)
DAV:   1     0.601383333108E+04    0.60138E+04   -0.70201E+04 35476   0.130E+04
DAV:   2     0.217625853002E+04   -0.38376E+04   -0.33703E+04 30544   0.259E+03
DAV:   3     0.323203522190E+03   -0.18531E+04   -0.17411E+04 33304   0.101E+03
DAV:   4    -0.180395079092E+03   -0.50360E+03   -0.45582E+03 36528   0.641E+02
DAV:   5    -0.319411242686E+03   -0.13902E+03   -0.13059E+03 36424   0.491E+02
DAV:   6    -0.364584596455E+03   -0.45173E+02   -0.43058E+02 37776   0.258E+02    0.635E+01
DAV:   7    -0.277884248387E+03    0.86700E+02   -0.17774E+02 35640   0.210E+02    0.366E+01
DAV:   8    -0.277902735597E+03   -0.18487E-01   -0.75822E+01 38016   0.119E+02    0.312E+01
DAV:   9    -0.278360338152E+03   -0.45760E+00   -0.34330E+01 37904   0.710E+01    0.262E+01
DAV:  10    -0.278584328283E+03   -0.22399E+00   -0.11809E+01 38000   0.534E+01    0.173E+01
DAV:  11    -0.278798570238E+03   -0.21424E+00   -0.51630E+00 33512   0.470E+01    0.848E+00
DAV:  12    -0.279313389973E+03   -0.51482E+00   -0.27058E+00 37824   0.169E+01    0.820E+00
DAV:  13    -0.279231024985E+03    0.82365E-01   -0.47982E-01 37008   0.113E+01    0.610E+00
DAV:  14    -0.279076082443E+03    0.15494E+00   -0.35629E-01 37120   0.923E+00    0.230E+00
DAV:  15    -0.279103768440E+03   -0.27686E-01   -0.21857E-01 37560   0.575E+00    0.208E+00
DAV:  16    -0.279103517180E+03    0.25126E-03   -0.59354E-02 38000   0.303E+00    0.100E+00
DAV:  17    -0.279103565692E+03   -0.48512E-04   -0.19642E-02 36480   0.245E+00    0.780E-01
DAV:  18    -0.279102803681E+03    0.76201E-03   -0.79361E-03 38016   0.106E+00    0.236E-01
DAV:  19    -0.279102866300E+03   -0.62619E-04   -0.26305E-03 38008   0.700E-01    0.195E-01
DAV:  20    -0.279102853113E+03    0.13187E-04   -0.73537E-04 35168   0.416E-01    0.693E-02
DAV:  21    -0.279102875832E+03   -0.22719E-04   -0.28384E-04 32144   0.251E-01    0.419E-02
DAV:  22    -0.279102852810E+03    0.23023E-04   -0.10541E-04 28260   0.148E-01    0.197E-02
DAV:  23    -0.279102854918E+03   -0.21080E-05   -0.30041E-05 19960   0.888E-02
   1 F= -.27910285E+03 E0= -.27910285E+03  d E =-.554990E-11  mag=    20.0009

MnVSbO6, as DFT relaxed it:
Pbcn; a 4.606, b 16.998, c 4.955, α 90.0, β 90.0, γ 90.0
Mn 4c 0.500 0.444 0.750
V 4c 0.000 0.399 0.250
Sb 4c 0.000 0.282 0.750
O 8d 0.210 0.369 0.941
O 8d 0.252 0.458 0.394
O 8d 0.257 0.205 0.922
Mn has 6 O at 2.07–2.14 Å; V has 4 O at 1.70–1.88 Å; Sb has 6 O at 1.97–2.00 Å.

The relaxation of MnVSbO6 on the coarser k-mesh, printed by the script:
step   energy/eV  volume/Å³  force/(eV/Å)  pressure/GPa  cycles
   1   -444.4265    391.675        0.2731         -1.66      27
   2  -444.46881    387.901        0.0347        -0.064      14

VASP's OSZICAR for MnVSbO6, on the final 5×5×2 k-mesh:
       N       E                     dE             d eps       ncg     rms          rms(c)
DAV:   1     0.109973444752E+05    0.10997E+05   -0.94655E+04 27476   0.125E+04
DAV:   2     0.434649620614E+04   -0.66508E+04   -0.57931E+04 20968   0.247E+03
DAV:   3     0.829345067928E+03   -0.35172E+04   -0.33011E+04 24480   0.105E+03
DAV:   4    -0.168607774703E+03   -0.99795E+03   -0.89475E+03 28276   0.710E+02
DAV:   5    -0.467969546425E+03   -0.29936E+03   -0.27526E+03 28036   0.539E+02
DAV:   6    -0.572229410601E+03   -0.10426E+03   -0.98792E+02 28816   0.303E+02    0.770E+01
DAV:   7    -0.442851897242E+03    0.12938E+03   -0.40358E+02 29120   0.208E+02    0.486E+01
DAV:   8    -0.439287298502E+03    0.35646E+01   -0.17356E+02 29264   0.159E+02    0.383E+01
DAV:   9    -0.440731560914E+03   -0.14443E+01   -0.70044E+01 29376   0.898E+01    0.296E+01
DAV:  10    -0.443014302866E+03   -0.22827E+01   -0.25544E+01 29376   0.520E+01    0.259E+01
DAV:  11    -0.445140490125E+03   -0.21262E+01   -0.12767E+01 28944   0.433E+01    0.137E+01
DAV:  12    -0.444214984326E+03    0.92551E+00   -0.40846E+00 26472   0.339E+01    0.500E+00
DAV:  13    -0.444530472324E+03   -0.31549E+00   -0.22809E+00 29256   0.185E+01    0.426E+00
DAV:  14    -0.444457035307E+03    0.73437E-01   -0.10587E+00 29320   0.101E+01    0.183E+00
DAV:  15    -0.444478208506E+03   -0.21173E-01   -0.32962E-01 27960   0.610E+00    0.137E+00
DAV:  16    -0.444471928074E+03    0.62804E-02   -0.16898E-01 29256   0.400E+00    0.813E-01
DAV:  17    -0.444475604865E+03   -0.36768E-02   -0.65151E-02 29336   0.230E+00    0.523E-01
DAV:  18    -0.444476490469E+03   -0.88560E-03   -0.28738E-02 28792   0.201E+00    0.227E-01
DAV:  19    -0.444477605016E+03   -0.11145E-02   -0.12769E-02 29352   0.913E-01    0.181E-01
DAV:  20    -0.444478061772E+03   -0.45676E-03   -0.48794E-03 26128   0.529E-01    0.187E-01
DAV:  21    -0.444477970037E+03    0.91736E-04   -0.21771E-03 24336   0.509E-01    0.170E-01
DAV:  22    -0.444478245011E+03   -0.27497E-03   -0.23352E-03 25112   0.288E-01    0.123E-01
DAV:  23    -0.444478100161E+03    0.14485E-03   -0.77332E-04 23016   0.386E-01    0.438E-02
DAV:  24    -0.444478112668E+03   -0.12507E-04   -0.33307E-04 22768   0.154E-01    0.359E-02
DAV:  25    -0.444478124071E+03   -0.11404E-04   -0.71766E-05 16144   0.118E-01    0.239E-02
DAV:  26    -0.444478131144E+03   -0.70729E-05   -0.34331E-05 14336   0.630E-02
   1 F= -.44447813E+03 E0= -.44447813E+03  d E =-.769725E-28  mag=    20.0003

Mn5SbO8, as DFT relaxed it:
R-3m; a 6.126, b 6.126, c 15.504, α 90.0, β 90.0, γ 120.0
Mn 6c 0.667 0.333 0.696
Mn 9d 0.167 0.833 0.833
Sb 3a 0.000 0.000 0.000
O 18h 0.485 0.515 0.744
O 6c 0.333 0.667 0.897
Mn has 4 or 6 O at 2.03–2.18 Å; Sb has 6 O at 2.01 Å.

The relaxation of Mn5SbO8 on the coarser k-mesh, printed by the script:
step   energy/eV  volume/Å³  force/(eV/Å)  pressure/GPa  cycles
   1  -178.51034    168.176        0.0875        -0.106      21
   2    -178.513    167.954        0.0082         0.065      12

VASP's OSZICAR for Mn5SbO8, on the final 8×7×7 k-mesh:
       N       E                     dE             d eps       ncg     rms          rms(c)
DAV:   1     0.389830788695E+04    0.38983E+04   -0.59745E+04123560   0.907E+03
DAV:   2     0.849331107042E+03   -0.30490E+04   -0.27860E+04126656   0.191E+03
DAV:   3    -0.208406438025E+02   -0.87017E+03   -0.80211E+03142752   0.867E+02
DAV:   4    -0.203302096870E+03   -0.18246E+03   -0.16198E+03145992   0.467E+02
DAV:   5    -0.242140182791E+03   -0.38838E+02   -0.36008E+02148616   0.284E+02
DAV:   6    -0.249651263478E+03   -0.75111E+01   -0.71749E+01151200   0.124E+02    0.481E+01
DAV:   7    -0.180500103886E+03    0.69151E+02   -0.61488E+01141992   0.149E+02    0.226E+01
DAV:   8    -0.178092729800E+03    0.24074E+01   -0.20610E+01151296   0.623E+01    0.164E+01
DAV:   9    -0.178381178869E+03   -0.28845E+00   -0.30470E+00147712   0.243E+01    0.134E+01
DAV:  10    -0.178589156615E+03   -0.20798E+00   -0.31560E+00123568   0.373E+01    0.421E+00
DAV:  11    -0.178528374289E+03    0.60782E-01   -0.53016E-01133576   0.170E+01    0.227E+00
DAV:  12    -0.178530670644E+03   -0.22964E-02   -0.10806E-01149664   0.373E+00    0.163E+00
DAV:  13    -0.178528268481E+03    0.24022E-02   -0.20229E-02151184   0.186E+00    0.997E-01
DAV:  14    -0.178528321681E+03   -0.53199E-04   -0.17610E-02132936   0.245E+00    0.279E-01
DAV:  15    -0.178528298253E+03    0.23428E-04   -0.40950E-03147304   0.108E+00    0.255E-01
DAV:  16    -0.178528256350E+03    0.41904E-04   -0.48138E-04145888   0.409E-01    0.436E-02
DAV:  17    -0.178528322834E+03   -0.66485E-04   -0.11389E-04143392   0.192E-01    0.168E-02
DAV:  18    -0.178528343244E+03   -0.20410E-04   -0.81832E-06 77752   0.729E-02    0.857E-03
DAV:  19    -0.178528345963E+03   -0.27191E-05   -0.28322E-06 61680   0.496E-02
   1 F= -.17852835E+03 E0= -.17851465E+03  d E =-.273843E-01  mag=    23.9996

MnSb2O4, as DFT relaxed it:
P42/mbc; a 8.644, b 8.644, c 6.002, α 90.0, β 90.0, γ 90.0
Mn 4d 0.500 0.000 0.750
Sb 8h 0.822 0.834 0.000
O 8h 0.854 0.403 0.500
O 8g 0.679 0.179 0.750
Mn has 6 O at 2.14–2.18 Å; Sb has 3 O at 1.95–2.01 Å.

The relaxation of MnSb2O4 on the coarser k-mesh, printed by the script:
step   energy/eV  volume/Å³  force/(eV/Å)  pressure/GPa  cycles
   1   -403.9867    453.527        0.1371        -0.151      32
   2  -403.98943    444.516        0.1254         0.809      17
   3  -404.00049    448.514         0.011         0.102      17

VASP's OSZICAR for MnSb2O4, on the final 4×3×3 k-mesh:
       N       E                     dE             d eps       ncg     rms          rms(c)
DAV:   1     0.989784321353E+04    0.98978E+04   -0.45576E+04  9904   0.159E+04
DAV:   2     0.424778582412E+04   -0.56501E+04   -0.47366E+04  8288   0.290E+03
DAV:   3     0.112872880796E+04   -0.31191E+04   -0.29220E+04  9488   0.967E+02
DAV:   4     0.666070809096E+02   -0.10621E+04   -0.98173E+03 12312   0.814E+02
DAV:   5    -0.298661732914E+03   -0.36527E+03   -0.33111E+03 12456   0.624E+02
DAV:   6    -0.434524157600E+03   -0.13586E+03   -0.12675E+03 12592   0.401E+02    0.558E+01
DAV:   7    -0.391371382033E+03    0.43153E+02   -0.51278E+02 12352   0.264E+02    0.308E+01
DAV:   8    -0.402697371067E+03   -0.11326E+02   -0.17783E+02 12672   0.157E+02    0.240E+01
DAV:   9    -0.400595294052E+03    0.21021E+01   -0.87954E+01 12560   0.150E+02    0.129E+01
DAV:  10    -0.402938731884E+03   -0.23434E+01   -0.33925E+01 12672   0.862E+01    0.111E+01
DAV:  11    -0.403965892287E+03   -0.10272E+01   -0.94353E+00 12664   0.369E+01    0.124E+01
DAV:  12    -0.405330417354E+03   -0.13645E+01   -0.40832E+00 12672   0.238E+01    0.161E+01
DAV:  13    -0.404545365037E+03    0.78505E+00   -0.15657E+01 10696   0.757E+01    0.813E+00
DAV:  14    -0.404972844320E+03   -0.42748E+00   -0.50129E+00 12472   0.288E+01    0.828E+00
DAV:  15    -0.404487009316E+03    0.48584E+00   -0.53526E-01 12136   0.125E+01    0.645E+00
DAV:  16    -0.404159575516E+03    0.32743E+00   -0.47039E-01 12416   0.894E+00    0.388E+00
DAV:  17    -0.404127958627E+03    0.31617E-01   -0.15806E-01 12640   0.528E+00    0.304E+00
DAV:  18    -0.404027742906E+03    0.10022E+00   -0.28372E-01 11008   0.780E+00    0.103E+00
DAV:  19    -0.404036246216E+03   -0.85033E-02   -0.70395E-02 11912   0.375E+00    0.909E-01
DAV:  20    -0.404037896433E+03   -0.16502E-02   -0.16208E-02 12584   0.130E+00    0.771E-01
DAV:  21    -0.404040536422E+03   -0.26400E-02   -0.28926E-03 11712   0.883E-01    0.874E-01
DAV:  22    -0.404042867697E+03   -0.23313E-02   -0.16910E-03 12120   0.509E-01    0.985E-01
DAV:  23    -0.404037146732E+03    0.57210E-02   -0.43079E-03 10984   0.126E+00    0.664E-01
DAV:  24    -0.404035643062E+03    0.15037E-02   -0.33007E-03 12040   0.641E-01    0.443E-01
DAV:  25    -0.404035580464E+03    0.62598E-04   -0.44355E-04  9760   0.291E-01    0.428E-01
DAV:  26    -0.404034743247E+03    0.83722E-03   -0.10581E-03 10968   0.386E-01    0.294E-01
DAV:  27    -0.404034305430E+03    0.43782E-03   -0.99173E-04 10832   0.432E-01    0.159E-01
DAV:  28    -0.404034249471E+03    0.55959E-04   -0.31838E-04  9112   0.209E-01    0.107E-01
DAV:  29    -0.404034187876E+03    0.61595E-04   -0.21840E-04  8504   0.190E-01    0.519E-02
DAV:  30    -0.404034197377E+03   -0.95010E-05   -0.15751E-04  9768   0.128E-01    0.332E-02
DAV:  31    -0.404034195440E+03    0.19362E-05   -0.14290E-05  5008   0.877E-02
   1 F= -.40403420E+03 E0= -.40403420E+03  d E =-.517212E-24  mag=    20.0000

The lowest states of the two searches for Mn5VSb5O20, in the potential:
group  atoms  Å³/atom  meV/atom
P1        62    12.13       0.0
P1        62    12.22       1.7
P1        62    12.15       3.7
P1        62    12.21       3.9
P1        62    12.18       4.5
P1        62    12.18       6.4
P1        62    12.74      69.7
P1        62    13.05      74.6
P1        62    12.81      74.9
P1        62    12.77      75.5
P1        62    12.67      76.0
P1        62    13.08      76.1

The lowest of them:
P1; a 7.873, b 9.695, c 10.312, α 86.0, β 76.7, γ 79.2
Mn 0.462 0.796 0.085
Mn 0.405 0.008 0.876
Mn 0.805 0.761 0.797
Mn 0.561 0.491 0.691
Mn 0.681 0.135 0.729
Mn 0.963 0.291 0.584
Mn 0.902 0.516 0.388
Mn 0.319 0.262 0.293
Mn 0.069 0.006 0.171
Mn 0.181 0.642 0.216
V 0.015 0.944 0.505
V 0.529 0.443 0.997
Sb 0.167 0.591 0.591
Sb 0.551 0.787 0.565
Sb 0.824 0.733 0.144
Sb 0.711 0.196 0.367
Sb 0.538 0.562 0.310
Sb 0.663 0.097 0.094
Sb 0.048 0.338 0.105
Sb 0.326 0.224 0.641
Sb 0.210 0.700 0.864
Sb 0.045 0.062 0.817
O 0.997 0.495 0.554
O 0.368 0.809 0.914
O 0.996 0.775 0.569
O 0.058 0.606 0.782
O 0.728 0.462 0.933
O 0.619 0.593 0.471
O 0.433 0.204 0.799
O 0.345 0.426 0.624
O 0.438 0.574 0.146
O 0.798 0.124 0.908
O 0.631 0.955 0.768
O 0.287 0.024 0.698
O 0.707 0.739 0.999
O 0.658 0.676 0.694
O 0.573 0.760 0.253
O 0.572 0.156 0.544
O 0.325 0.707 0.657
O 0.234 0.822 0.186
O 0.028 0.865 0.837
O 0.888 0.019 0.386
O 0.495 0.998 0.050
O 0.862 0.304 0.422
O 0.500 0.274 0.083
O 0.560 0.098 0.289
O 0.218 0.944 0.444
O 0.157 0.072 0.962
O 0.938 0.714 0.295
O 0.845 0.933 0.122
O 0.939 0.061 0.649
O 0.288 0.617 0.403
O 0.139 0.450 0.233
O 0.788 0.525 0.204
O 0.209 0.235 0.494
O 0.156 0.184 0.202
O 0.071 0.257 0.747
O 0.066 0.662 0.041
O 0.829 0.205 0.170
O 0.737 0.315 0.689
O 0.530 0.365 0.343
O 0.378 0.527 0.881
Mn has 4 to 6 O at 1.84–2.34 Å; V has 4 O at 1.58–1.97 Å; Sb has 3 or 6 O at 1.88–2.29 Å.

The lowest states of the two searches for Mn4V2Sb4O19, in the potential:
group  atoms  Å³/atom  meV/atom
P1        58    12.43       0.0
P1        58    12.33       0.4
P1        58    12.36       4.0
P1        58    12.37       4.3
P1        58    12.33       4.4
P1        58    12.36       4.6
P1        58    12.55      20.0
P1        58    12.76      24.0
P1        58    12.89      24.3
P1        58    13.10      24.5
P1        58    12.82      25.2
P1        58    12.80      25.2

The lowest of them:
P1; a 9.103, b 10.005, c 10.040, α 113.5, β 96.4, γ 114.3
Mn 0.611 0.693 0.791
Mn 0.194 0.856 0.439
Mn 0.776 0.354 0.314
Mn 0.742 0.636 0.205
Mn 0.663 0.293 0.920
Mn 0.171 0.520 0.664
Mn 0.293 0.134 0.853
Mn 0.514 0.825 0.233
V 0.049 0.799 0.871
V 0.047 0.188 0.319
V 0.389 0.484 0.957
V 0.756 0.429 0.677
Sb 0.965 0.143 0.931
Sb 0.532 0.493 0.423
Sb 0.042 0.555 0.016
Sb 0.522 0.989 0.956
Sb 0.964 0.010 0.529
Sb 0.598 0.914 0.594
Sb 0.336 0.029 0.207
Sb 0.211 0.513 0.324
O 0.165 0.020 0.634
O 0.526 0.983 0.149
O 0.707 0.901 0.424
O 0.465 0.066 0.811
O 0.329 0.745 0.489
O 0.821 0.528 0.028
O 0.778 0.329 0.513
O 0.420 0.541 0.270
O 0.132 0.793 0.057
O 0.613 0.724 0.592
O 0.912 0.309 0.931
O 0.495 0.264 0.296
O 0.593 0.469 0.604
O 0.273 0.594 0.048
O 0.996 0.511 0.801
O 0.303 0.426 0.444
O 0.414 0.753 0.817
O 0.374 0.952 0.346
O 0.879 0.038 0.700
O 0.310 0.007 0.996
O 0.583 0.670 0.069
O 0.094 0.733 0.713
O 0.355 0.461 0.784
O 0.187 0.266 0.912
O 0.052 0.213 0.517
O 0.645 0.283 0.723
O 0.087 0.590 0.230
O 0.735 0.558 0.367
O 0.968 0.848 0.350
O 0.682 0.233 0.079
O 0.031 0.412 0.405
O 0.483 0.357 0.972
O 0.853 0.045 0.225
O 0.036 0.978 0.898
O 0.835 0.672 0.836
O 0.073 0.265 0.157
O 0.734 0.980 0.908
O 0.158 0.082 0.260
Mn has 4 to 6 O at 1.89–2.49 Å; V has 5 O at 1.59–2.18 Å, not counting any longer bonds; Sb has 4 to 6 O at 1.89–2.22 Å.

The lowest states of the two searches for Mn5V2Sb4O20, in the potential:
group  atoms  Å³/atom  meV/atom
P1        62    12.67       0.0
P1        62    12.55       4.5
P1        62    12.54       4.8
P1        62    12.58       5.9
P1        62    12.74       7.9
P1        62    12.51       8.2
P1        62    12.47      14.4
P1        62    12.96      18.5
P1        62    12.50      18.7
P1        62    12.67      19.0
P1        62    12.81      20.6
P1        62    12.89      21.5

The lowest of them:
P1; a 9.422, b 9.508, c 9.705, α 77.5, β 67.9, γ 87.5
Mn 0.626 0.425 0.618
Mn 0.932 0.030 0.076
Mn 0.998 0.752 0.513
Mn 0.685 0.872 0.995
Mn 0.975 0.403 0.074
Mn 0.343 0.272 0.470
Mn 0.356 0.396 0.998
Mn 0.302 0.920 0.195
Mn 0.725 0.574 0.924
Mn 0.876 0.126 0.709
V 0.566 0.205 0.135
V 0.821 0.690 0.275
V 0.055 0.853 0.784
V 0.060 0.173 0.337
Sb 0.295 0.592 0.676
Sb 0.944 0.450 0.688
Sb 0.422 0.752 0.858
Sb 0.160 0.555 0.257
Sb 0.490 0.071 0.772
Sb 0.721 0.111 0.405
Sb 0.217 0.264 0.804
Sb 0.499 0.628 0.299
O 0.306 0.608 0.042
O 0.560 0.371 0.024
O 0.106 0.600 0.642
O 0.468 0.590 0.747
O 0.418 0.095 0.155
O 0.175 0.749 0.291
O 0.878 0.437 0.911
O 0.597 0.726 0.912
O 0.480 0.814 0.184
O 0.119 0.035 0.242
O 0.904 0.743 0.883
O 0.403 0.239 0.862
O 0.072 0.199 0.001
O 0.677 0.584 0.138
O 0.237 0.755 0.789
O 0.370 0.409 0.612
O 0.350 0.922 0.954
O 0.085 0.292 0.686
O 0.008 0.499 0.459
O 0.549 0.224 0.319
O 0.525 0.903 0.678
O 0.789 0.325 0.692
O 0.733 0.125 0.073
O 0.986 0.599 0.181
O 0.611 0.205 0.578
O 0.073 0.893 0.603
O 0.798 0.841 0.153
O 0.898 0.087 0.500
O 0.312 0.114 0.698
O 0.992 0.008 0.851
O 0.882 0.260 0.280
O 0.391 0.710 0.476
O 0.342 0.491 0.320
O 0.155 0.367 0.199
O 0.805 0.608 0.701
O 0.194 0.451 0.872
O 0.860 0.766 0.393
O 0.658 0.040 0.840
O 0.650 0.576 0.405
O 0.179 0.182 0.423
Mn has 4 to 6 O at 1.86–2.44 Å; V has 4 or 5 O at 1.63–2.05 Å, not counting any longer bonds; Sb has 4 to 6 O at 1.87–2.23 Å.

The lowest states of the two searches for Mn4VSb5O19, in the potential:
group  atoms  Å³/atom  meV/atom
P1        29    12.81       0.0
P1        29    12.92       3.3
P1        29    12.87       4.6
P1        29    12.22       4.6
P1        58    13.11       5.4
P1        29    11.81       6.2
P1        29    11.97       6.9
P1        29    13.03       8.2
P1        58    12.39       9.9
P1        29    13.24      10.3
P1        29    13.23      14.1
P1        29    13.06      16.4

The lowest of them:
P1; a 7.105, b 7.313, c 8.097, α 83.2, β 79.8, γ 64.0
Mn 0.596 0.464 0.883
Mn 0.710 0.990 0.602
Mn 0.449 0.452 0.559
Mn 0.320 0.165 0.828
V 0.822 0.228 0.246
Sb 0.050 0.612 0.890
Sb 0.146 0.730 0.277
Sb 0.957 0.459 0.507
Sb 0.631 0.752 0.178
Sb 0.182 0.933 0.662
O 0.438 0.974 0.649
O 0.566 0.210 0.744
O 0.688 0.524 0.631
O 0.211 0.449 0.357
O 0.033 0.168 0.515
O 0.812 0.477 0.291
O 0.650 0.191 0.407
O 0.303 0.660 0.797
O 0.757 0.639 0.951
O 0.284 0.756 0.465
O 0.216 0.356 0.993
O 0.977 0.747 0.103
O 0.117 0.451 0.686
O 0.876 0.769 0.443
O 0.419 0.651 0.138
O 0.933 0.867 0.739
O 0.715 0.259 0.077
O 0.102 0.088 0.859
O 0.064 0.018 0.223
Mn has 4 to 6 O at 1.84–2.44 Å; V has 4 O at 1.62–1.87 Å; Sb has 3 or 6 O at 1.88–2.15 Å.

The lowest states of the two searches for Mn4VSb3O14, in the potential:
group  atoms  Å³/atom  meV/atom
P1        22    11.61       0.0
P1        22    11.61       0.0
P-1       44    11.60       2.4
P1        44    11.51       5.1
P-1       44    11.60       8.6
P1        44    11.51       8.6
P1        44    11.51       8.6
P1        44    11.46       9.9
P1        22    11.68      10.7
P1        22    11.38      11.2
P1        44    11.50      13.5
P1        44    11.47      13.5

The lowest of them:
P1; a 5.886, b 6.978, c 7.333, α 64.8, β 70.9, γ 75.8
Mn 0.236 0.373 0.905
Mn 0.772 0.631 0.090
Mn 0.709 0.106 0.749
Mn 0.280 0.901 0.254
V 0.687 0.094 0.241
Sb 0.320 0.906 0.747
Sb 0.233 0.370 0.409
Sb 0.775 0.631 0.582
O 0.847 0.299 0.105
O 0.129 0.679 0.910
O 0.912 0.903 0.386
O 0.072 0.106 0.611
O 0.516 0.169 0.513
O 0.472 0.817 0.497
O 0.710 0.967 0.079
O 0.306 0.046 0.928
O 0.352 0.226 0.207
O 0.655 0.768 0.794
O 0.413 0.605 0.242
O 0.597 0.399 0.758
O 0.912 0.515 0.355
O 0.094 0.488 0.637
Mn has 5 or 6 O at 2.01–2.35 Å; V has 5 O at 1.66–2.14 Å, not counting any longer bonds; Sb has 6 O at 1.88–2.17 Å.

The lowest states of the two searches for Mn2VSb3O12, in the potential:
group  atoms  Å³/atom  meV/atom
P21       36    10.96       0.0
P21       36    11.00       1.7
P1        36    11.01       2.2
P1        36    10.96       3.2
P1        18    10.91       3.4
P1        18    10.91       3.4
P1        36    11.00       3.5
P1        36    11.01       3.6
P-1       36    10.91       3.8
Cm        18    11.30       4.0
P-1       18    10.99       4.0
P-1       18    11.02       4.3

The lowest of them:
P21; a 9.195, b 4.610, c 10.337, α 90.0, β 115.7, γ 90.0
Mn 2a 0.257 0.998 0.745
Mn 2a 0.256 0.500 0.256
V 2a 0.427 0.501 0.585
Sb 2a 0.091 0.005 0.419
Sb 2a 0.083 0.492 0.918
Sb 2a 0.583 0.506 0.913
O 2a 0.061 0.300 0.077
O 2a 0.552 0.237 0.571
O 2a 0.599 0.711 0.750
O 2a 0.101 0.800 0.248
O 2a 0.408 0.334 0.748
O 2a 0.235 0.190 0.926
O 2a 0.269 0.804 0.568
O 2a 0.262 0.691 0.085
O 2a 0.237 0.317 0.414
O 2a 0.564 0.300 0.071
O 2a 0.062 0.207 0.574
O 2a 0.093 0.676 0.751
Mn has 6 O at 1.90–2.18 Å; V has 6 O at 1.72–2.06 Å; Sb has 6 O at 1.93–2.04 Å.
